# Excerpts of the magnetic runs: Cs8Sr2Mn2HgPb3Br24 (part 1 of 3)

The nominal charges in Cs8Sr2Mn2HgPb3Br24 are Cs +1, Sr +2, Mn +2, Hg +2, Pb +2 and Br -1.

Starting structure, polymorph F3 (state F1-1), as r²SCAN+rVV10 relaxed it
atoms  volume (Å³ an atom)
40     35.532

Our DFT code, linear response in r²SCAN+U, polymorph F3, in a first state, with U in = Mn 4.0 eV, cell repeated 1×1×1
Crystal: 40 atoms, lattice volume = 1421.263 Å³
Mn (atom 0 and its equivalents): n₀ = 5.1902, χ₀ = -0.0506 eV⁻¹, χ = -0.0448 eV⁻¹, U = 2.540 eV
Mn (atom 1 and its equivalents): n₀ = 5.1930, χ₀ = -0.0512 eV⁻¹, χ = -0.0453 eV⁻¹, U = 2.566 eV

Our DFT code, linear response in r²SCAN+U, polymorph F3, in the lowest state of the search below, with U in = Mn 2.55 eV, cell repeated 1×1×1
Crystal: 40 atoms, lattice volume = 1421.263 Å³
Mn (atom 0 and its equivalents): n₀ = 5.2212, χ₀ = -0.0627 eV⁻¹, χ = -0.0535 eV⁻¹, U = 2.749 eV
Mn (atom 1 and its equivalents): n₀ = 5.2240, χ₀ = -0.0634 eV⁻¹, χ = -0.0539 eV⁻¹, U = 2.769 eV

U by element, polymorph F3. The U used comes from the state before the last search, as the mean over that element's sites, and the last column is how far it moves when recalculated in that search's lowest state
element  U used (eV)  from             change (eV)
Mn       2.55         linear response  0.21

Occupation-matrix control in r²SCAN+U, polymorph F3, Mn with 5 electrons: 5 of 5 starts converged (the shell has 1 high-spin filling), and the lowest 5 are listed
start                        above lowest (eV an ion)  gap (eV)  moments (μB)
↑ z2 xz yz x2-y2 xy, ↓ none  0.0000                    2.49      Mn +4.54,+4.53
↑ xz yz xy, ↓ xz yz          2.4556                    2.63      Mn -0.94,+0.94
↑ xz yz xy, ↓ yz xy          2.4580                    2.62      Mn +0.94,+0.94
↑ xz yz x2-y2 xy, ↓ xz       2.4752                    1.05      Mn +2.87,+2.88
↑ xz yz x2-y2 xy, ↓ yz       2.4958                    1.00      Mn +2.87,+2.88

Our DFT code, U-ramping in r²SCAN+U, polymorph F3 (some columns)
ramp step   1: up U = 0.0000 eV  F+E_penalty+E_count = -177091.39191249 eV  (n_scf = 24, accepted)
ramp step   2: up U = 0.2500 eV  F+E_penalty+E_count = -177091.31999661 eV  (n_scf = 9, accepted)
ramp step   3: up U = 0.5000 eV  F+E_penalty+E_count = -177091.24975995 eV  (n_scf = 9, accepted)
ramp step   4: up U = 1.0000 eV  F+E_penalty+E_count = -177091.11417504 eV  (n_scf = 11, accepted)
ramp step   5: up U = 1.5000 eV  F+E_penalty+E_count = -177090.98486775 eV  (n_scf = 10, accepted)
ramp step   6: up U = 2.2500 eV  F+E_penalty+E_count = -177090.80207002 eV  (n_scf = 11, accepted)
ramp step   7: up U = 2.5500 eV  F+E_penalty+E_count = -177090.73252677 eV  (n_scf = 9, accepted)

The routes to the ground state at that U, polymorph F3. Each is named for its start, which the run is free to leave. The fillings tried have the nominal charge's count of electrons, or one within an electron of it. Where none of them beat the state that the search began with, an element's lowest filling is that state's
route                          E (eV)         gap (eV)  moments (μB)
lowest of all                  -177090.73253  2.492     Mn +4.54,+4.53
each element's lowest filling  -177090.73252  2.492     Mn +4.54,+4.53
Our code's search              -177090.73253  2.491     Mn +4.54,+4.53
U-ramping                      -177090.73253  2.492     Mn +4.54,+4.53

The state that goes on, after relaxation of the cell and atoms in r²SCAN+U+D4, polymorph F3
state      atoms  volume (Å³ an atom)  space group  E (eV)         gap (eV)  moments (μB)
filling 1  40     36.415               P1           -177093.88925  2.56      Mn +4.56,+4.55

The primitive cell to which the supercells and wavevectors below refer, and its spins, polymorph F3
a =   9.0072  -0.0017  -0.0028  (Å; length 9.007)
b =   4.4951   9.7570   0.0093  (Å; length 10.743)
c =   0.0211   0.3023  16.5732  (Å; length 16.576)
element  fractional position   moment (μB)
Mn       0.2099 0.3380 0.5567  +4.56
Mn       0.2804 0.6614 0.4560  +4.55

Collinear spin orders in r²SCAN+U, polymorph F3: the lowest 10 of 10, each against parallel spins in its own supercell (rows of the matrix on the primitive cell)
supercell    spins  above parallel (meV a primitive cell)  gap (eV)
101/010/002  uudd   -0.201                                 2.58
101/011/002  uudd   -0.107                                 2.58
100/011/002  uudd   -0.086                                 2.57
101/010/002  uuud   1.177                                  2.56
100/011/002  uuud   1.202                                  2.56
100/010/002  uuud   1.206                                  2.56
100/010/001  ud     2.413                                  2.58
101/011/002  uddu   2.444                                  2.62
100/011/002  uddu   2.488                                  2.61
101/010/002  uddu   2.533                                  2.62

The order that is called the lowest from here on, polymorph F3
uudd in 101/010/002

Heisenberg fit, E = −Σ J s·s′ over pairs of unit spins within 13.5 Å, polymorph F3: 10 orders, rms energy 1.695 meV, rms miss of an order that is left out 0.007 meV
pair   distance (Å)  pairs a cell  J (meV)         error (meV)
Mn–Mn  4.11–4.11     1             1.284           0.001
Mn–Mn  7.25–7.25     1             0.003           0.001
Mn–Mn  7.77–7.77     1             -0.035          0.009
Mn–Mn  9.01–9.01     2             -0.009          0.001
Mn–Mn  9.51–9.51     1             not determined
Mn–Mn  10.74–10.75   4             -0.001          0.000
Mn–Mn  11.65–11.65   1             not determined
Mn–Mn  13.21–13.21   1             not determined
Mn–Mn  13.31–13.31   1             not determined

Our DFT code, HSE06, polymorph F3, the lowest order, run in supercell 101/010/002
Crystal: 80 atoms, lattice volume = 2913.206 Å³
Magnetization: 0.0000 μB (352.0000 up, 352.0000 down)
Absolute magnetization: 20.1399 μB (∫|ρ↑−ρ↓|, with the PAW one-centre terms)
E sigma→0 (E₀):  -353491.276872 eV

Our DFT code, HSE06, polymorph F3, a rival (uu in 100/010/001), run in supercell 101/010/002
Crystal: 80 atoms, lattice volume = 2913.206 Å³
Magnetization: 20.0000 μB (362.0000 up, 342.0000 down)
Absolute magnetization: 20.1720 μB (∫|ρ↑−ρ↓|, with the PAW one-centre terms)
E sigma→0 (E₀):  -353491.276532 eV


Classical Monte Carlo on the fitted couplings, without anisotropy, polymorph F3. Those that aren't determined keep the damped fit's own values. The order parameter m is the root of the spins' share in their strongest wavevector, and the other columns are the largest cell's. χ is from the net moment's mean square with nothing subtracted, so in a cell with a net moment it grows with the cell
T (K)  m, 384 spins  m, 1440 spins  m, 3584 spins  C (k_B a spin)  χ (μB/T a spin)  net moment / saturation  wavevector
0.107  0.708         0.623          0.673          0.92            4.13             0.005                    0.5 0 0.25
0.142  0.679         0.540          0.520          1.32            4.29             0.006                    0.5 0 0.25
0.189  0.705         0.594          0.531          0.94            4.6              0.007                    0.5 0 0.25
0.251  0.621         0.524          0.492          0.94            4.51             0.008                    0.5 0 0.125
0.333  0.562         0.457          0.364          1.11            4.69             0.009                    0.5 0 0.125
0.442  0.482         0.359          0.291          1.05            4.9              0.011                    0.5 0 0.125
0.587  0.369         0.211          0.140          1.01            4.53             0.012                    0.5 0 0.375
0.778  0.236         0.141          0.096          0.83            4.91             0.014                    0.5 0 0.25

Peaks in that Monte Carlo, polymorph F3
spins  peak of m's variance (K)  maximum of smoothed C (K)  its height (k_B a spin)
384    0.14                      0.412                      1.30
1440   0.38                      0.412                      1.24
3584   0.28                      0.384                      1.33
peak of m's variance for 8 sets of couplings drawn from the fit's errors, each cooled through half as many temperatures, 384 spins (K): 0.19, 0.48, 0.26, 0.2, 0.46, 0.51, 0.41, 0.19
their standard deviation (K): 0.14
m at the lowest temperature (0.107 K), from the smallest cell to the largest: 0.708, 0.623, 0.673
the largest cell's strongest wavevector at the 14 temperatures below the peak: 0.5 0 0.25 at 10; 0.5 0 0.125 at 2; 0.5 0 0.375 at 1; 0.5 0 0.5 at 1
its highest m there: 0.673, too low to establish an order with one wavevector
the fitted pairs don't join the spins along all three axes, as the next ones lie beyond the fit's reach. So a Monte Carlo peak on those couplings is that of separate sheets, chains or clusters, and no three-dimensional ordering temperature

The lowest order after its own relaxation in r²SCAN+U+D4, polymorph F3. A supercell has its own k-mesh, so this energy doesn't compare with the primitive cell's
state         atoms  volume (Å³ an atom)  space group  E (eV)         gap (eV)  moments (μB)
lowest order  80     36.415               P1           -354187.78684  2.595     Mn +4.56,+4.55,-4.56,-4.55



Our DFT code, the lowest of the runs with spin–orbit coupling, polymorph F3. Fully relativistic potentials give this energy a zero of its own.
Magnetization: |M| = 0.0000 μB,  M = (+0.0000, -0.0000, -0.0000) μB
E sigma→0 (E₀):  -353538.114348 eV
--- Hubbard shell moments (per corrected site; Tr N in electrons; μ in μ_B) ---
  shell 0 (Mn): Tr N=5.2119  μ_S=(-1.5290, +4.0473, +2.0034)  μ_L=(-0.0022, +0.0069, +0.0035)  μ=(-1.5312, +4.0542, +2.0069)
  shell 1 (Mn): Tr N=5.2141  μ_S=(-1.5276, +4.0436, +2.0016)  μ_L=(-0.0028, +0.0075, +0.0036)  μ=(-1.5304, +4.0511, +2.0051)
  shell 2 (Mn): Tr N=5.2119  μ_S=(+1.5290, -4.0473, -2.0034)  μ_L=(+0.0022, -0.0069, -0.0035)  μ=(+1.5312, -4.0542, -2.0069)
  shell 3 (Mn): Tr N=5.2141  μ_S=(+1.5276, -4.0436, -2.0016)  μ_L=(+0.0028, -0.0075, -0.0036)  μ=(+1.5304, -4.0511, -2.0051)



Our DFT code, high-frequency dielectric tensor by linear response in HSE06, polymorph F3, and the hybrid's share of exact exchange
  3.398   -0.003    0.002
 -0.003    3.200   -0.006
  0.002   -0.006    3.219
3 / trace = 3 / 9.817 = 0.306
Our DFT code warned that the k-mesh looks too coarse for this response.

On the structure relaxed in r2SCAN+EpsX+D4, polymorph F3 (80 atoms, P1, 35.941 Å³ an atom). The gaps are between the points of a coarse k-mesh, and so are upper limits
method and order                E (eV)         gap (eV)  net moment (μB)  moments (μB)
r2SCAN+EpsX+D4, lowest order    -354137.24875  4.779     0.0              Mn +4.59,+4.58,-4.59,-4.58
r2SCAN+EpsX+D4, parallel spins  -354137.24854  4.75      20.0             Mn +4.59,+4.58,+4.59,+4.58
HSE06+D4, lowest order          -353507.61436  3.329     0.0              Mn +4.53,+4.52,-4.53,-4.52

The lowest order's own cell after that relaxation, and its moments over 0.3 μB, polymorph F3
a =   4.4866   9.6996   0.0159  (Å; length 10.687)
b = -13.4834   9.6983   0.0135  (Å; length 16.609)
c =  -8.9566   0.3078  16.4959  (Å; length 18.773)
element  fractional position   moment (μB)
Mn       0.2208 0.1166 0.5569  +4.59
Mn       0.5289 0.1326 0.4563  +4.58
Mn       0.7208 0.6166 0.5569  -4.59
Mn       0.0289 0.6326 0.4563  -4.58

Starting structure, polymorph S228, as r²SCAN+rVV10 relaxed it
atoms  volume (Å³ an atom)
40     36.117

Our DFT code, linear response in r²SCAN+U, polymorph S228, in a first state, with U in = Mn 4.0 eV, cell repeated 1×1×1
Crystal: 40 atoms, lattice volume = 1444.666 Å³
Mn (atom 0 and its equivalents): n₀ = 5.1993, χ₀ = -0.0524 eV⁻¹, χ = -0.0461 eV⁻¹, U = 2.628 eV
Mn (atom 1 and its equivalents): n₀ = 5.1952, χ₀ = -0.0528 eV⁻¹, χ = -0.0463 eV⁻¹, U = 2.650 eV

Our DFT code, linear response in r²SCAN+U, polymorph S228, in the lowest state of the search below, with U in = Mn 2.64 eV, cell repeated 1×1×1
Crystal: 40 atoms, lattice volume = 1444.666 Å³
Mn (atom 0 and its equivalents): n₀ = 5.2286, χ₀ = -0.0638 eV⁻¹, χ = -0.0541 eV⁻¹, U = 2.816 eV
Mn (atom 1 and its equivalents): n₀ = 5.2249, χ₀ = -0.0646 eV⁻¹, χ = -0.0546 eV⁻¹, U = 2.844 eV

U by element, polymorph S228. The U used comes from the state before the last search, as the mean over that element's sites, and the last column is how far it moves when recalculated in that search's lowest state
element  U used (eV)  from             change (eV)
Mn       2.64         linear response  0.19

Occupation-matrix control in r²SCAN+U, polymorph S228, Mn with 5 electrons: 5 of 5 starts converged (the shell has 1 high-spin filling), and the lowest 5 are listed
start                        above lowest (eV an ion)  gap (eV)  moments (μB)
↑ z2 xz yz x2-y2 xy, ↓ none  0.0000                    2.47      Mn +4.54,+4.54
↑ xz yz xy, ↓ yz xy          2.4470                    2.58      Mn +0.94,+0.95
↑ xz yz xy, ↓ xz xy          2.4476                    2.66      Mn +0.94,+0.94
↑ z2 xz yz xy, ↓ xy          2.4605                    1.09      Mn +2.86,+2.89
↑ z2 xz yz xy, ↓ yz          2.5214                    0.94      Mn +2.88,+2.87

Our DFT code, U-ramping in r²SCAN+U, polymorph S228 (some columns)
ramp step   1: up U = 0.0000 eV  F+E_penalty+E_count = -177091.05798361 eV  (n_scf = 26, accepted)
ramp step   2: up U = 0.2500 eV  F+E_penalty+E_count = -177090.98337523 eV  (n_scf = 9, accepted)
ramp step   3: up U = 0.5000 eV  F+E_penalty+E_count = -177090.91051691 eV  (n_scf = 9, accepted)
ramp step   4: up U = 1.0000 eV  F+E_penalty+E_count = -177090.76988706 eV  (n_scf = 11, accepted)
ramp step   5: up U = 1.5000 eV  F+E_penalty+E_count = -177090.63577882 eV  (n_scf = 11, accepted)
ramp step   6: up U = 2.2500 eV  F+E_penalty+E_count = -177090.44619227 eV  (n_scf = 11, accepted)
ramp step   7: up U = 2.6400 eV  F+E_penalty+E_count = -177090.35281944 eV  (n_scf = 10, accepted)

The routes to the ground state at that U, polymorph S228. Each is named for its start, which the run is free to leave. The fillings tried have the nominal charge's count of electrons, or one within an electron of it. Where none of them beat the state that the search began with, an element's lowest filling is that state's
route                          E (eV)         gap (eV)  moments (μB)
lowest of all                  -177090.35282  2.468     Mn +4.54,+4.54
each element's lowest filling  -177090.35282  2.468     Mn +4.54,+4.54
Our code's search              -177090.35282  2.468     Mn +4.54,+4.54
U-ramping                      -177090.35282  2.468     Mn +4.54,+4.54

The state that goes on, after relaxation of the cell and atoms in r²SCAN+U+D4, polymorph S228
state      atoms  volume (Å³ an atom)  space group  E (eV)         gap (eV)  moments (μB)
filling 1  40     37.148               P1           -177093.47339  2.532     Mn +4.57,+4.56

The primitive cell to which the supercells and wavevectors below refer, and its spins, polymorph S228
a =   9.3421   0.0008   0.0052  (Å; length 9.342)
b =   4.6147   9.5528   0.0238  (Å; length 10.609)
c =   4.5678   0.5026  16.6546  (Å; length 17.277)
element  fractional position   moment (μB)
Mn       0.9239 0.3696 0.0461  +4.57
Mn       0.1123 0.6402 0.9394  +4.56

Collinear spin orders in r²SCAN+U, polymorph S228: the lowest 11 of 11, each against parallel spins in its own supercell (rows of the matrix on the primitive cell)
supercell    spins  above parallel (meV a primitive cell)  gap (eV)
101/010/002  uudd   -0.204                                 2.56
101/011/002  uudd   -0.192                                 2.56
100/011/002  uddu   -0.023                                 2.55
100/011/002  uuud   2.085                                  2.54
100/010/002  uuud   2.093                                  2.53
101/010/002  uuud   2.106                                  2.55
101/011/002  uuud   2.113                                  2.54
100/011/002  uudd   4.186                                  2.62
100/010/001  ud     4.186                                  2.62
101/010/002  uddu   4.271                                  2.62
101/011/002  uddu   4.271                                  2.62

The order that is called the lowest from here on, polymorph S228
uudd in 101/010/002

Heisenberg fit, E = −Σ J s·s′ over pairs of unit spins within 13.5 Å, polymorph S228: 11 orders, rms energy 2.848 meV, rms miss of an order that is left out 0.052 meV
pair   distance (Å)  pairs a cell  J (meV)         error (meV)
Mn–Mn  3.99–3.99     1             2.167           0.009
Mn–Mn  7.49–7.49     1             -0.062          0.013
Mn–Mn  7.54–7.54     1             -0.001          0.009
Mn–Mn  9.34–9.34     2             -0.009          0.004
Mn–Mn  10.25–10.25   1             not determined
Mn–Mn  10.61–10.61   2             -0.002          0.004
Mn–Mn  10.66–10.66   2             -0.003          0.004
Mn–Mn  12.26–12.26   1             not determined
Mn–Mn  12.41–12.41   1             not determined

Our DFT code, HSE06, polymorph S228, the lowest order, run in supercell 101/010/002
Crystal: 80 atoms, lattice volume = 2971.851 Å³
Magnetization: 0.0000 μB (352.0000 up, 352.0000 down)
Absolute magnetization: 20.1230 μB (∫|ρ↑−ρ↓|, with the PAW one-centre terms)
E sigma→0 (E₀):  -353490.981371 eV

Our DFT code, HSE06, polymorph S228, a rival (uu in 100/010/001), run in supercell 101/010/002
Crystal: 80 atoms, lattice volume = 2971.851 Å³
Magnetization: 20.0000 μB (362.0000 up, 342.0000 down)
Absolute magnetization: 20.1551 μB (∫|ρ↑−ρ↓|, with the PAW one-centre terms)
E sigma→0 (E₀):  -353490.980621 eV

That rival above the lowest order, polymorph S228. It is the closest among the orders that fit one supercell with the lowest, kept their moments before the hybrid and differ from it in the fitted pairs' alignments. The hybrid's difference is rounded to a hundredth of a meV
functional  meV a primitive cell
r²SCAN+U    0.204
HSE06       0.370
other orders that lie below that rival in r²SCAN+U and weren't run in HSE06: 2, the nearest within 0.013 meV of the lowest



The lowest order after its own relaxation in r²SCAN+U+D4, polymorph S228. A supercell has its own k-mesh, so this energy doesn't compare with the primitive cell's
state         atoms  volume (Å³ an atom)  space group  E (eV)         gap (eV)  moments (μB)
lowest order  80     37.148               P1           -354186.96471  2.567     Mn +4.57,+4.56,-4.57,-4.56



Our DFT code, the lowest of the runs with spin–orbit coupling, polymorph S228. Fully relativistic potentials give this energy a zero of its own.
Magnetization: |M| = 0.0000 μB,  M = (-0.0000, -0.0000, -0.0000) μB
E sigma→0 (E₀):  -353537.437581 eV
--- Hubbard shell moments (per corrected site; Tr N in electrons; μ in μ_B) ---
  shell 0 (Mn): Tr N=5.2189  μ_S=(-2.6841, +3.4321, +1.9118)  μ_L=(-0.0046, +0.0057, +0.0032)  μ=(-2.6887, +3.4378, +1.9150)
  shell 1 (Mn): Tr N=5.2155  μ_S=(-2.6851, +3.4333, +1.9125)  μ_L=(-0.0047, +0.0064, +0.0036)  μ=(-2.6898, +3.4397, +1.9161)
  shell 2 (Mn): Tr N=5.2189  μ_S=(+2.6841, -3.4321, -1.9118)  μ_L=(+0.0046, -0.0057, -0.0032)  μ=(+2.6887, -3.4378, -1.9150)
  shell 3 (Mn): Tr N=5.2155  μ_S=(+2.6851, -3.4333, -1.9125)  μ_L=(+0.0047, -0.0064, -0.0036)  μ=(+2.6898, -3.4397, -1.9161)



Our DFT code, high-frequency dielectric tensor by linear response in HSE06, polymorph S228, and the hybrid's share of exact exchange
  3.334   -0.002   -0.001
 -0.002    3.114   -0.027
 -0.001   -0.027    3.162
3 / trace = 3 / 9.610 = 0.312
Our DFT code warned that the k-mesh looks too coarse for this response.

On the structure relaxed in r2SCAN+EpsX+D4, polymorph S228 (80 atoms, P1, 36.63 Å³ an atom). The gaps are between the points of a coarse k-mesh, and so are upper limits
method and order                E (eV)         gap (eV)  net moment (μB)  moments (μB)
r2SCAN+EpsX+D4, lowest order    -354135.56839  4.826     0.0              Mn +4.59,+4.59,-4.59,-4.59
r2SCAN+EpsX+D4, parallel spins  -354135.56795  4.785     20.0             Mn +4.59,+4.59,+4.59,+4.59
HSE06+D4, lowest order          -353506.91625  3.299     0.0              Mn +4.53,+4.53,-4.53,-4.53

The lowest order's own cell after that relaxation, and its moments over 0.3 μB, polymorph S228
a =   4.5942   9.4781   0.0248  (Å; length 10.533)
b = -14.0390   9.4921   0.0176  (Å; length 16.947)
c =  -4.7645   0.5054  16.5859  (Å; length 17.264)
element  fractional position   moment (μB)
Mn       0.3549 0.0148 0.0456  +4.59
Mn       0.6658 0.9752 0.9392  +4.59
Mn       0.8549 0.5148 0.0456  -4.59
Mn       0.1658 0.4752 0.9392  -4.59

Starting structure, polymorph S242, as r²SCAN+rVV10 relaxed it
atoms  volume (Å³ an atom)
40     36.481

Our DFT code, linear response in r²SCAN+U, polymorph S242, in a first state, with U in = Mn 4.0 eV, cell repeated 1×1×1
Crystal: 40 atoms, lattice volume = 1459.256 Å³
Mn (atom 0 and its equivalents): n₀ = 5.2016, χ₀ = -0.0572 eV⁻¹, χ = -0.0493 eV⁻¹, U = 2.811 eV
Mn (atom 1 and its equivalents): n₀ = 5.2104, χ₀ = -0.0563 eV⁻¹, χ = -0.0492 eV⁻¹, U = 2.585 eV

Our DFT code, linear response in r²SCAN+U, polymorph S242, in the lowest state of the search below, with U in = Mn 2.7 eV, cell repeated 1×1×1
Crystal: 40 atoms, lattice volume = 1459.256 Å³
Mn (atom 0 and its equivalents): n₀ = 5.2297, χ₀ = -0.0696 eV⁻¹, χ = -0.0575 eV⁻¹, U = 3.025 eV
Mn (atom 1 and its equivalents): n₀ = 5.2395, χ₀ = -0.0677 eV⁻¹, χ = -0.0570 eV⁻¹, U = 2.771 eV

U by element, polymorph S242. The U used comes from the state before the last search, as the mean over that element's sites, and the last column is how far it moves when recalculated in that search's lowest state
element  U used (eV)  from             change (eV)
Mn       2.7          linear response  0.2

Occupation-matrix control in r²SCAN+U, polymorph S242, Mn with 5 electrons: 5 of 5 starts converged (the shell has 1 high-spin filling), and the lowest 5 are listed
start                        above lowest (eV an ion)  gap (eV)  moments (μB)
↑ z2 xz yz x2-y2 xy, ↓ none  0.0000                    2.22      Mn +4.56,+4.57
↑ z2 xz yz xy, ↓ xy          2.3184                    0.96      Mn +2.95,+2.95
↑ z2 xz yz xy, ↓ xz          2.4383                    0.69      Mn +2.94,+2.91
↑ xz yz xy, ↓ xz xy          3.7828                    1.98      Mn +0.97,+0.97
↑ xz yz xy, ↓ yz xy          3.8167                    1.98      Mn +0.97,+0.97

Our DFT code, U-ramping in r²SCAN+U, polymorph S242 (some columns)
ramp step   1: up U = 0.0000 eV  F+E_penalty+E_count = -177091.27177157 eV  (n_scf = 20, accepted)
ramp step   2: up U = 0.2500 eV  F+E_penalty+E_count = -177091.19375391 eV  (n_scf = 10, accepted)
ramp step   3: up U = 0.5000 eV  F+E_penalty+E_count = -177091.11759540 eV  (n_scf = 10, accepted)
ramp step   4: up U = 1.0000 eV  F+E_penalty+E_count = -177090.97064871 eV  (n_scf = 11, accepted)
ramp step   5: up U = 1.5000 eV  F+E_penalty+E_count = -177090.83054594 eV  (n_scf = 11, accepted)
ramp step   6: up U = 2.2500 eV  F+E_penalty+E_count = -177090.63247067 eV  (n_scf = 11, accepted)
ramp step   7: up U = 2.7000 eV  F+E_penalty+E_count = -177090.52019736 eV  (n_scf = 10, accepted)

The routes to the ground state at that U, polymorph S242. Each is named for its start, which the run is free to leave. The fillings tried have the nominal charge's count of electrons, or one within an electron of it. Where none of them beat the state that the search began with, an element's lowest filling is that state's
route                          E (eV)         gap (eV)  moments (μB)
lowest of all                  -177090.57756  2.326     Mn +4.54,-4.55
each element's lowest filling  -177090.5202   2.223     Mn +4.56,+4.57
Our code's search              -177090.57756  2.326     Mn +4.54,-4.55
U-ramping                      -177090.5202   2.223     Mn +4.56,+4.57

The state that goes on, after relaxation of the cell and atoms in r²SCAN+U+D4, polymorph S242
state      atoms  volume (Å³ an atom)  space group  E (eV)         gap (eV)  moments (μB)
filling 1  40     37.219               P1           -177093.57229  1.612     Mn +4.59,+4.60

The primitive cell to which the supercells and wavevectors below refer, and its spins, polymorph S242
a = -11.2822   0.0009  -0.0025  (Å; length 11.282)
b =  -0.0206  -0.1031 -11.4790  (Å; length 11.479)
c =  -0.0365 -11.4955  -0.0116  (Å; length 11.496)
element  fractional position   moment (μB)
Mn       0.1324 0.6346 0.6300  +4.59
Mn       0.6323 0.6345 0.6300  +4.60


The order that is called the lowest from here on, polymorph S242
uddu in 100/010/002
By total energy a primitive cell, a run in another supercell lies below it, because the two supercells' parallel starts differ by more than its lead over that run. That can come from their k-meshes, or from a parallel start trapped in a higher state, which would flatter its supercell's orders, so this order may not be the lowest.

Heisenberg fit, E = −Σ J s·s′ over pairs of unit spins within 12.02 Å, polymorph S242: 10 orders, rms energy 6.235 meV, rms miss of an order that is left out 0.616 meV
pair   distance (Å)  pairs a cell  J (meV)         error (meV)
Mn–Mn  5.64–5.64     2             -2.213          0.094
Mn–Mn  11.28–11.28   2             not determined
Mn–Mn  11.48–11.50   4             -0.138          0.044

Our DFT code, HSE06, polymorph S242, the lowest order, run in supercell 100/010/002
Crystal: 80 atoms, lattice volume = 2977.495 Å³
Magnetization: 0.0000 μB (352.0000 up, 352.0000 down)
Absolute magnetization: 19.9184 μB (∫|ρ↑−ρ↓|, with the PAW one-centre terms)
E sigma→0 (E₀):  -353490.858830 eV

Our DFT code, HSE06, polymorph S242, a rival (ud in 100/010/001), run in supercell 100/010/002
Crystal: 80 atoms, lattice volume = 2977.495 Å³
Magnetization: 0.0000 μB (352.0000 up, 352.0000 down)
Absolute magnetization: 19.9523 μB (∫|ρ↑−ρ↓|, with the PAW one-centre terms)
E sigma→0 (E₀):  -353490.853520 eV


Classical Monte Carlo on the fitted couplings, without anisotropy, polymorph S242. Those that aren't determined keep the damped fit's own values. The order parameter m is the root of the spins' share in their strongest wavevector, and the other columns are the largest cell's. χ is from the net moment's mean square with nothing subtracted, so in a cell with a net moment it grows with the cell
T (K)  m, 432 spins  m, 1024 spins  m, 3456 spins  C (k_B a spin)  χ (μB/T a spin)  net moment / saturation  wavevector
2.44   0.888         0.886          0.880          0.88            0.0774           0.003                    0 0.5 0.5
3.24   0.846         0.842          0.837          1.18            0.098            0.004                    0 0.5 0.5
4.3    0.786         0.780          0.776          1.15            0.093            0.005                    0 0.5 0.5
5.32   0.712         0.718          0.698          1.22            0.0905           0.005                    0 0.5 0.5
7.06   0.576         0.553          0.518          1.51            0.0911           0.006                    0 0.5 0.5
9.37   0.285         0.219          0.140          1.13            0.104            0.007                    0 0.417 0.5
11.6   0.223         0.160          0.098          0.96            0.105            0.008                    0 0.5 0.417
15.4   0.185         0.128          0.078          0.72            0.0987           0.009                    0 0.417 0.5
20     0.169         0.117          0.068          0.40            0.0945           0.010                    0 0.417 0.417

Peaks in that Monte Carlo, polymorph S242
spins  peak of m's variance (K)  maximum of smoothed C (K)  its height (k_B a spin)
432    8.09                      8.13                       1.46
1024   8.03                      7.58                       1.64
3456   8.03                      8.13                       1.82
peak of m's variance for 8 sets of couplings drawn from the fit's errors, each cooled through half as many temperatures, 432 spins (K): 8.18, 8.68, 7.61, 8.09, 8.48, 7.93, 8.17, 7.67
their standard deviation (K): 0.37
m at the lowest temperature (0.388 K), from the smallest cell to the largest: 0.983, 0.983, 0.982
the largest cell's strongest wavevector at the 45 temperatures below the peak: 0 0.5 0.5 at 45
its highest m there: 0.982

The lowest order after its own relaxation in r²SCAN+U+D4, polymorph S242. A supercell has its own k-mesh, so this energy doesn't compare with the primitive cell's
state         atoms  volume (Å³ an atom)  space group  E (eV)        gap (eV)  moments (μB)
lowest order  80     37.219               P1           -354187.1648  1.78      Mn +4.58,-4.59,-4.58,+4.59


Our DFT code, the lowest of the runs with spin–orbit coupling, polymorph S242. Fully relativistic potentials give this energy a zero of its own.
Magnetization: |M| = 0.0000 μB,  M = (+0.0000, -0.0000, +0.0000) μB
E sigma→0 (E₀):  -353537.659141 eV
--- Hubbard shell moments (per corrected site; Tr N in electrons; μ in μ_B) ---
  shell 0 (Mn): Tr N=5.2108  μ_S=(+4.7530, -0.0409, -0.0979)  μ_L=(+0.0088, -0.0001, -0.0001)  μ=(+4.7619, -0.0410, -0.0981)
  shell 1 (Mn): Tr N=5.2124  μ_S=(-4.7518, +0.0409, +0.0979)  μ_L=(-0.0087, +0.0001, +0.0001)  μ=(-4.7605, +0.0409, +0.0980)
  shell 2 (Mn): Tr N=5.2108  μ_S=(-4.7530, +0.0409, +0.0979)  μ_L=(-0.0088, +0.0001, +0.0001)  μ=(-4.7619, +0.0410, +0.0981)
  shell 3 (Mn): Tr N=5.2124  μ_S=(+4.7518, -0.0409, -0.0979)  μ_L=(+0.0087, -0.0001, -0.0001)  μ=(+4.7605, -0.0409, -0.0980)



Our DFT code, high-frequency dielectric tensor by linear response in HSE06, polymorph S242, and the hybrid's share of exact exchange
  3.350    0.004    0.002
  0.004    3.261    0.013
  0.002    0.013    3.281
3 / trace = 3 / 9.892 = 0.303
Our DFT code warned that the k-mesh looks too coarse for this response.

